# Thermal expansion and heat capacity: PtPb3Cl10, polymorph S35

The nominal charges in PtPb3Cl10 are Pt +4, Pb +2 and Cl -1.

Thermal expansion and heat capacity of polymorph S35, from harmonic phonons in the learned potential
| At 300 K | Value | Error bar | The bar covers |
| --- | --- | --- | --- |
| Volume expansion, first order (10⁻⁶/K) | 67.1 | ±5.5 | supercell, mesh and strain |
| Grüneisen parameter, αBV/Cv | 1.06 | ±0.10 | supercell, mesh and strain |
| Cp (J/(K mol of atoms)) | 24.17 | ±0.11 | supercell, mesh and strain; the expansion's bar |
| Vibrational entropy (J/(K mol of atoms)) | 40.95 | ±0.25 | supercell, mesh and strain |
| Static bulk modulus (GPa) | 23.8 | ±0.1 | supercell, mesh and strain |
| Cp (J/(g K)) | 0.289 | ±0.001 | supercell, mesh and strain; the expansion's bar |
| Debye temperature of the hot limit, from the mean square frequency (K) | 332 | not calculated | nothing |

Linear expansion of S35 at 300 K, to first order (10⁻⁶/K)
| Run | Along a | Along b | Along c | Least principal value | Middle | Greatest |
| --- | --- | --- | --- | --- | --- | --- |
| Main | 24.0 | 23.3 | 24.8 | 6.4 | 25.1 | 35.6 |
| Repeated with other settings | 26.9 | 19.6 | 28.8 | 14.1 | 28.3 | 30.2 |

Against temperature
| T (K) | Volume expansion, first order (10⁻⁶/K) | Volume expansion, quasi-harmonic over volume (10⁻⁶/K) | Cp, first order (J/(g K)) | Bulk modulus, quasi-harmonic over volume (GPa) |
| --- | --- | --- | --- | --- |
| 100 | 56.3 | none | 0.208 | none |
| 200 | 64.8 | none | 0.269 | none |
| 300 | 67.1 | none | 0.289 | none |
| 400 | 68.0 | none | 0.299 | none |
| 600 | 68.7 | none | 0.309 | none |

Sources of the error bar on the first-order volume expansion of S35, added in quadrature
| Source | Arithmetic | Change (10⁻⁶/K) |
| --- | --- | --- |
| supercell, mesh and strain | 72.60 − 67.12 | 5.48 |

Limits and warnings
No bar covers anharmonicity beyond the quasi-harmonic level or the functional's error.
For S35 the route over volume gave too little to compare with, so the expansion's bar lacks the two theories' difference, which may be its largest part.
In S35 49% of the rms force at 600 K isn't harmonic, so its values at that temperature and above are rough.
For Pb in S35 42% of the rms force isn't harmonic at 300 K, so that element's motion is rough from there.
No separate long-range electric term is added to the phonons, so the splitting of longitudinal from transverse optical modes is missing at Γ and rough near it.
Values above room temperature assume that the phase survives.

Wall time and hardware
The relaxation and the phonons at rest, under strain and at each volume, with their tests, in the learned potential, for S35 (56 atoms in the cell): 17 s on one H100 and 20 CPU cores, both shared with up to five other calculations.
